# Optical properties: NaB4SbF16, polymorph S2

The nominal charges in NaB4SbF16 are Na +1, B +3, Sb +3 and F -1.

Optical properties of NaB4SbF16 in polymorph S2
Structure: S2 (P1), 44 atoms, standing for 100% of the weight at 300 K
That share includes any other orderings that were assigned to it
Method: independent electrons in r²SCAN+rVV10, shifted by 0.95 eV to HSE06's gap
Left out: excitons, local fields (not in the ±; a field response has them), transitions that need a phonon, spin–orbit coupling in the spectrum, bands over 32 eV up


VASP, static dielectric tensor before the shift
     E(ev)        X           Y           Z          XY          YZ          ZX
    0.000000    2.015627    1.997659    1.996382   -0.001472   -0.025719   -0.001329

VASP, HSE06's levels at the band edges (eV)
 k-point     6 :       0.5000    0.0000    0.5000
  band No.  band energies     occupation
    145      -3.1277      2.00000
    146      -2.6793      2.00000
    147       4.6965      0.00000
    148       4.8257      0.00000

Direct transitions in r²SCAN+rVV10, with oscillator strengths f along x, y, z
lowest: 6.425 eV at (0.5, 0, 0.333), (F p 60%, Sb s 25% and Sb p 13%) → (Sb p 70% and F p 14%), f = 0.0832, 0.2126, 0.0059

First and highest prominent peaks of the mean ε₂ below 17 eV
7.90 eV: 2.28, F p → Sb p 44% and Sb s → Sb p 16%
8.94 eV: 1.39, F p → Sb p 52% and F p → F p 16%
9.64 eV: 1.17, F p → Sb p 60% and F p → F p 18%

Highest prominent peak of the loss function below 25 eV
8.1 eV: 0.35
at the end of that range it is higher, 0.96, so that peak isn't the main loss
the last 2 eV aren't reliable (no local fields, and the bands are running out)

Colour of daylight after 10 µm (CIELAB)
after the shift: L* 100, a* 0, b* 0
with no shift: L* 100, a* 0, b* 0

Values (± is the change between k-meshes, and at least the last digit)
Gap in r²SCAN+rVV10 (eV): 6.43
Gap in HSE06 (eV): 7.38 ± 0.01
Least direct gap after the shift (eV): 7.38 ± 0.01
Gap in HSE06 with r²SCAN's spin–orbit change (eV): 7.12 ± 0.01
Mean electronic permittivity after the shift: 1.94 ± 0.01
Most that the missing bands could add to it, by the sum rule: 0.44
Mean permittivity with no shift: 2.00
Mean index at 589 nm: 1.401 ± 0.001
Birefringence at 589 nm without local fields: 0.018 ± 0.001
Abbe number: 62 ± 1
Energy at which absorption first reaches 1 per µm (eV): 7.39 ± 0.04
Absorption 0.5 eV above the least direct gap (1/µm): 50.9 ± 12.9
Exciton's radius in the hydrogen model (Å): 0.5 (under the model's least radius, 8; binding: no value)



Wall time and hardware
Rough PBE steps, only to start the orbitals (for the spectrum), in VASP at 600 eV, 44 atoms of S2 (P1), 19 k-points, 186 bands: 154 s on 60 CPU cores (AMD EPYC)
r²SCAN+rVV10, self-consistent (for the spectrum), in VASP at 600 eV, 44 atoms of S2 (P1), 19 k-points, 186 bands: 268 s on 60 CPU cores (AMD EPYC)
r²SCAN+rVV10, dielectric function at the held density (for the spectrum), in VASP at 600 eV, 44 atoms of S2 (P1), 8 k-points, 315 bands: 174 s on 60 CPU cores (AMD EPYC)
r²SCAN+rVV10, dielectric function at the held density (for the spectrum), in VASP at 600 eV, 44 atoms of S2 (P1), 19 k-points, 330 bands: 411 s on 60 CPU cores (AMD EPYC)
r²SCAN+rVV10, dipoles at single k-points at the held density (for the spectrum), in VASP at 600 eV, 44 atoms of S2 (P1), 2 k-points, 240 bands: 87 s on 60 CPU cores (AMD EPYC)
Rough PBE steps, only to start the orbitals (for HSE06's gap), in VASP at 500 eV, 44 atoms of S2 (P1), 8 k-points, 195 bands: 59 s on 60 CPU cores (AMD EPYC)
r²SCAN, self-consistent (for HSE06's gap), in VASP at 500 eV, 44 atoms of S2 (P1), 8 k-points, 195 bands: 86 s on 60 CPU cores (AMD EPYC)
r²SCAN, continued with the band edges' points (for HSE06's gap), in VASP at 500 eV, 44 atoms of S2 (P1), 9 k-points, 186 bands: 80 s on 60 CPU cores (AMD EPYC)
HSE06, self-consistent from converged r²SCAN orbitals (for HSE06's gap), in VASP at 500 eV, 44 atoms of S2 (P1), 9 k-points, 156 bands: 1191 s on 60 CPU cores (AMD EPYC)
Rough PBE steps, only to start the orbitals (for the error bar of HSE06's gap), in VASP at 500 eV, 44 atoms of S2 (P1), 4 k-points, 195 bands: 22 s on 60 CPU cores (AMD EPYC)
r²SCAN, self-consistent (for the error bar of HSE06's gap), in VASP at 500 eV, 44 atoms of S2 (P1), 4 k-points, 195 bands: 33 s on 60 CPU cores (AMD EPYC)
r²SCAN, continued with the band edges' points (for the error bar of HSE06's gap), in VASP at 500 eV, 44 atoms of S2 (P1), 5 k-points, 186 bands: 37 s on 60 CPU cores (AMD EPYC)
HSE06, self-consistent from converged r²SCAN orbitals (for the error bar of HSE06's gap), in VASP at 500 eV, 44 atoms of S2 (P1), 5 k-points, 156 bands: 258 s on 60 CPU cores (AMD EPYC)
Rough PBE steps, only to start the orbitals (for the spin–orbit change), in VASP at 500 eV, 44 atoms of S2 (P1), 8 k-points, 195 bands: 37 s on 60 CPU cores (Intel(R) Xeon(R) Processor)
r²SCAN, self-consistent (for the spin–orbit change), in VASP at 500 eV, 44 atoms of S2 (P1), 8 k-points, 195 bands: 49 s on 60 CPU cores (Intel(R) Xeon(R) Processor)
r²SCAN, continued with the band edges' points (for the spin–orbit change), in VASP at 500 eV, 44 atoms of S2 (P1), 9 k-points, 186 bands: 66 s on 60 CPU cores (Intel(R) Xeon(R) Processor)
Rough PBE steps, only to start the orbitals of spinors (for the spin–orbit change), in VASP at 500 eV, 44 atoms of S2 (P1), 8 k-points, 375 bands: 258 s on 60 CPU cores (Intel(R) Xeon(R) Processor)
r²SCAN with spin–orbit coupling, self-consistent (for the spin–orbit change), in VASP at 500 eV, 44 atoms of S2 (P1), 8 k-points, 375 bands: 574 s on 60 CPU cores (Intel(R) Xeon(R) Processor)
r²SCAN with spin–orbit coupling, continued with the band edges' points (for the spin–orbit change), in VASP at 500 eV, 44 atoms of S2 (P1), 9 k-points, 375 bands: 181 s on 60 CPU cores (Intel(R) Xeon(R) Processor)

Further known sources of error: the limited number of empty bands.
